# The study of a defect for SrSnB8O14: Sr2SnB12O21

Its self-consistent runs, the preliminary ones and those for corrections included. Energies and band edges depend on the cutoff and k-points, and different programs and functionals share no zero. A gap that is reported also takes in k-points off these meshes
| Program | Functional | Cutoff (eV) | Cell | Å³/atom | k-points | Energy (eV) | Band edges on its mesh (eV) | Pressure (GPa) | Largest force (eV/Å) |
| --- | --- | --- | --- | --- | --- | --- | --- | --- | --- |
| Our DFT code | r2scan+rvv10 | 500 | Sr2Sn2B16O28 | 8.386 | 12 | −37648.85449 | 8.3156 13.5365 | −0.155 | 0.0790 |
| Our DFT code | r2scan+rvv10 | 500 | Sr2Sn2B16O28 | 8.384 | 12 | −37648.85661 | 8.3399 13.5668 | 0.001 | 0.0043 |
| Our DFT code | r2scan+rvv10 | 500 | Sr2Sn2B16O28 | 8.384 | 28 | −37648.85656 | 8.3444 13.5668 | 0.000 | 0.0043 |
| Our DFT code | r2scan (the frozen core as stored) | 500 | Sr2Sn2B16O28 | 8.384 | 12 | −37664.48071 | 8.3459 13.6144 | 1.135 | 0.0571 |
| Our DFT code | r2scan (the frozen core as stored) | 500 | Sr2Sn2B16O28 | 8.384 | 28 | −37664.48066 | 8.3502 13.6144 | 1.135 | 0.0571 |
| Our DFT code | r2scan (the frozen core as stored) | 500 | Sr2Sn2B16O28 | 8.384 | 28 | −37664.48066 | 8.3502 13.6144 |  |  |
| Our DFT code | hse06 (the frozen core as stored) | 500 | Sr2Sn2B16O28 | 8.384 | 9 | −37577.90903 | 7.8112 13.8344 |  |  |
| Our DFT code | r2scan (the frozen core as stored) | 500 | Sr2Sn2B16O28 | 8.384 | 22 | −37664.48072 | 8.3733 13.6144 | 1.135 | 0.0571 |
| VASP | r2scan | 420 | Sr2Sn2B16O28 | 8.384 | 22 | −489.77987 |  | −1.159 | 0.0602 |
| VASP | r2scan+rvv10 | 420 | Sr2Sn2B16O28 | 8.384 | 22 | −483.72287 |  | −2.367 | 0.0849 |
| Our DFT code | r2scan | 500 | Sr2Sn2B16O28 | 8.384 | 12 | −37664.44307 | 8.3503 13.6171 | 1.248 | 0.0485 |
| Our DFT code | r2scan | 500 | Sr2Sn2B16O28 | 8.384 | 28 | −37664.44302 | 8.3545 13.6171 | 1.248 | 0.0485 |
| Our DFT code | r2scan | 500 | Sr2Sn2B16O28 | 8.384 | 12 | −37664.44307 | 8.3503 13.6171 |  |  |
| VASP | r2scan+rvv10 | 420 | B12 | 7.224 | 32 | −87.84934 |  | 0.041 | 0.0627 |
| VASP | r2scan+rvv10 | 420 | Sn2 | 35.394 | 35 | −48.67531 |  | −0.594 | 0.0000 |
| VASP | r2scan+rvv10 | 420 | Sr1 | 56.701 | 45 | −14.82894 |  | −0.125 | 0.0000 |
| Our DFT code | r2scan+rvv10 (spin) | 500 | Sn2B8O14 | 8.520 | 18 | −21301.99368 | 8.4536 12.5588 | −0.751 | 0.0876 |
| Our DFT code | r2scan+rvv10 | 500 | Sn2B8O14 | 8.454 | 13 | −21302.00247 | 8.6428 12.6621 | 0.062 | 0.0158 |
| Our DFT code | r2scan+rvv10 | 500 | Sn2B8O14 | 8.454 | 48 | −21302.00247 | 8.6150 12.6621 | 0.062 | 0.0158 |
| Our DFT code | r2scan+rvv10 (spin) | 500 | Sr2B8O14 | 8.378 | 18 | −16346.83860 | 7.1863 15.1629 | −0.948 | 0.0768 |
| Our DFT code | r2scan+rvv10 | 500 | Sr2B8O14 | 8.300 | 13 | −16346.84992 | 7.3044 15.3671 | 0.027 | 0.0090 |
| Our DFT code | r2scan+rvv10 | 500 | Sr2B8O14 | 8.300 | 48 | −16346.84996 | 7.3239 15.3671 | 0.027 | 0.0090 |
| Our DFT code | r2scan+rvv10 (spin) | 500 | B4O6 | 7.431 | 30 | −4045.40349 | 5.5410 14.8335 | −0.902 | 0.0342 |
| Our DFT code | r2scan+rvv10 | 500 | B4O6 | 7.392 | 24 | −4045.40550 | 5.6008 14.9559 | 0.064 | 0.0359 |
| Our DFT code | r2scan+rvv10 | 500 | B4O6 | 7.392 | 92 | −4045.40548 | 5.5974 14.9559 | 0.064 | 0.0359 |
| Our DFT code | r2scan+rvv10 (spin) | 500 | Sr2B16O30 | 12.469 | 9 | −26689.52326 | 1.1965 1.2358 | −1.898 | 0.8606 |
| Our DFT code | r2scan+rvv10 (spin) | 500 | Sr2B16O30 | 11.341 | 11 | −26690.81092 | 1.9532 3.0028 | −0.012 | 0.0122 |
| Our DFT code | r2scan+rvv10 (spin) | 500 | Sr2B16O30 | 11.341 | 8 | −26690.81092 | 1.9487 3.0027 | −0.012 | 0.0123 |
| Our DFT code | r2scan+rvv10 | 420 | Sr2B16O30 | 11.341 | 8 | −26687.93940 | 2.0807 2.0936 | −0.168 | 2.1166 |
| Our DFT code | r2scan+rvv10 (spin) | 420 | Sr2B16O30 | 11.341 | 8 | −26690.66431 | 1.9484 3.0008 | −0.003 | 0.0115 |
| Our DFT code | r2scan+rvv10 (spin) | 420 | Sr2B16O30 | 11.341 | 10 | −26690.59696 | 1.9143 3.0223 | 0.034 | 0.1129 |
| Our DFT code | r2scan+rvv10 (spin) | 420 | Sr2B16O30 | 11.341 | 10 | −26690.66237 | 1.8967 3.0301 | −0.004 | 0.0130 |
| Our DFT code | r2scan+rvv10 (spin) | 420 | Sr2B16O30 | 11.341 | 8 | −26690.59554 | 1.9332 2.9878 | 0.037 | 0.1115 |
| Our DFT code | r2scan+rvv10 | 500 | Sr2B16O30 | 11.835 | 8 | −26692.92561 | 1.6932 6.1951 | 0.009 | 0.0255 |
| Our DFT code | r2scan+rvv10 (spin) | 500 | Sr2B16O30 | 11.341 | 26 | −26690.81094 | 1.9532 2.9964 | −0.012 | 0.0123 |
| Our DFT code | r2scan+rvv10 | 500 | Sr2B16O30 | 11.835 | 26 | −26692.92564 | 1.6932 6.1960 | 0.010 | 0.0255 |
| Our DFT code | r2scan+rvv10 (spin) | 420 | Sr2B16O30 | 11.835 | 14 | −26692.77958 | 1.6930 6.2029 | 0.020 | 0.0258 |
| Our DFT code | r2scan+rvv10 (spin) | 420 | Sr2B16O30 | 11.835 | 19 | −26692.77958 | 1.6930 6.2028 | 0.015 | 0.0259 |
| Our DFT code | r2scan+rvv10 (spin) | 420 | Sr2B16O30 | 11.835 | 14 | −26692.77958 | 1.6930 6.2028 | 0.019 | 0.0258 |
| Our DFT code | r2scan+rvv10 (spin) | 500 | B12O2 | 7.306 | 16 | −3019.26453 | 8.1021 10.8366 | −0.812 | 0.1083 |
| Our DFT code | r2scan+rvv10 | 500 | B12O2 | 7.293 | 13 | −3019.26667 | 8.1680 10.2860 | −0.197 | 0.0085 |
| Our DFT code | r2scan+rvv10 | 500 | B12O2 | 7.293 | 49 | −3019.26797 | 8.1351 10.5125 | −0.201 | 0.0087 |
| Our DFT code | r2scan+rvv10 (spin) | 500 | Sn2O4 | 12.091 | 24 | −14347.62643 | 8.8594 10.6065 | −1.391 | 0.0435 |
| Our DFT code | r2scan+rvv10 | 500 | Sn2O4 | 12.001 | 15 | −14347.62801 | 8.9726 10.7883 | −0.029 | 0.0002 |
| Our DFT code | r2scan+rvv10 | 500 | Sn2O4 | 12.001 | 64 | −14347.62949 | 8.9719 10.7881 | −0.003 | 0.0011 |
| Our DFT code | r2scan+rvv10 (spin) | 500 | O6Sn4 | 16.848 | 15 | −27557.26517 | 7.1743 9.9041 | −0.973 | 0.0918 |
| Our DFT code | r2scan+rvv10 | 500 | O6Sn4 | 16.763 | 9 | −27557.27558 | 7.2852 9.9622 | 0.036 | 0.0023 |
| Our DFT code | r2scan+rvv10 | 500 | O6Sn4 | 16.769 | 9 | −27557.27562 | 7.2780 9.9554 | −0.002 | 0.0063 |
| Our DFT code | r2scan+rvv10 | 500 | O6Sn4 | 16.769 | 43 | −27557.27544 | 7.2780 9.9554 | −0.001 | 0.0064 |
| Our DFT code | r2scan+rvv10 (spin) | 500 | Sn12O16 | 16.790 | 8 | −81535.82529 | 8.0799 9.8640 | −1.527 | 0.0842 |
| Our DFT code | r2scan+rvv10 | 500 | Sn12O16 | 16.440 | 7 | −81535.87044 | 8.4173 10.2380 | −0.012 | 0.0194 |
| Our DFT code | r2scan+rvv10 | 500 | Sn12O16 | 16.440 | 18 | −81535.87225 | 8.3930 10.2380 | −0.011 | 0.0183 |

Its other runs
| Program | Run | Functional | Cutoff or basis | Atoms | k-mesh | Charge | Energy (eV) | Levels round the gap (eV) |
| --- | --- | --- | --- | --- | --- | --- | --- | --- |
| VASP | supercell | pbesol | 420 eV | 96 | one point |  | −782.43551 | 4.058 4.212 9.060 9.193 |
| VASP | supercell | pbesol | 420 eV | 96 | one point |  | −784.83180 | 3.978 4.109 8.997 9.110 |
| VASP | supercell | pbesol | 420 eV | 96 | one point | +2 | −793.06767 | 3.985 4.022 4.137 9.058 |
| VASP | supercell | pbesol | 420 eV | 96 | one point | +2 | −793.06906 | 3.977 4.016 4.131 9.060 |
| VASP | supercell | pbesol | 420 eV | 96 | one point | +2 | −790.02635 | 4.079 4.183 5.952 8.971 |
| VASP | supercell | pbesol | 420 eV | 96 | one point | -2 | −766.88414 | 4.072 8.975 9.123 9.400 |
| VASP | supercell | pbesol | 420 eV | 96 | one point | -2 | −766.88422 | 4.077 8.982 9.127 9.400 |
| VASP | supercell | pbesol | 420 eV | 96 | one point | -2 | −766.88338 | 4.072 8.975 9.124 9.400 |
| VASP | supercell | pbesol | 420 eV | 96 | one point | -2 | −766.88282 | 4.071 8.972 9.122 9.397 |
| VASP | supercell | pbesol | 420 eV | 96 | one point | -2 | −766.88354 | 4.071 8.974 9.127 9.398 |
| VASP | supercell | pbesol | 420 eV | 96 | one point | -1 | −775.94381 | 4.041 8.787 8.901 9.244; 3.988 4.119 9.155 9.301 |
| VASP | supercell | pbesol | 420 eV | 96 | one point | -1 | −775.94175 | 4.040 8.790 8.906 9.243; 3.984 4.118 9.153 9.313 |
| VASP | supercell | pbesol | 420 eV | 96 | one point | +1 | −788.97251 | 3.929 4.058 8.994 9.084; 4.000 4.047 4.174 9.082 |
| VASP | supercell | pbesol | 420 eV | 96 | one point | +1 | −788.97320 | 3.929 4.059 8.992 9.081; 4.000 4.050 4.176 9.078 |
| VASP | supercell | pbesol | 420 eV | 96 | one point | +1 | −788.97306 | 3.933 4.061 8.990 9.082; 4.004 4.051 4.176 9.079 |
| VASP | supercell | r2scan+rvv10 | 420 eV | 96 | one point |  | −967.47783 | 4.281 4.435 9.813 9.944 |
| VASP | supercell | r2scan+rvv10 | 420 eV | 96 | one point |  | −963.35767 | 4.106 4.234 9.601 9.751 |
| VASP | supercell | r2scan+rvv10 | 420 eV | 96 | one point | +2 | −968.85234 | 4.206 4.310 6.395 9.610 |
| VASP | neutral supercell distorted for a carrier | pbesol | 420 eV | 96 | one point |  | −784.13231 | 3.943 5.235 8.930 9.323 |
| VASP | neutral supercell distorted for a carrier | pbesol | 420 eV | 96 | one point |  | −783.97246 | 4.099 4.686 8.878 9.247 |
| VASP | neutral supercell distorted for a carrier | pbesol | 420 eV | 96 | one point |  | −784.07542 | 4.090 5.373 8.910 9.344 |
| VASP | neutral supercell distorted for a carrier | pbesol | 420 eV | 96 | one point |  | −784.09989 | 4.095 5.349 8.913 9.351 |
| VASP | neutral supercell distorted for a carrier | r2scan+rvv10 | 420 eV | 96 | one point |  | −962.58193 | 4.244 5.574 9.511 10.033 |
| VASP | neutral supercell distorted for a carrier | r2scan+rvv10 | 420 eV | 96 | one point |  | −962.59520 | 4.064 5.481 9.571 9.960 |
| VASP | supercell | pbesol | 420 eV | 96 | one point |  | −784.83283 | 3.981 4.110 8.995 9.106 |
| VASP | supercell | pbesol | 420 eV | 96 | one point |  | −784.83270 | 3.982 4.110 8.998 9.109 |
